# Thermal expansion and heat capacity: BaEuZnBr6, polymorph S299

The nominal charges in BaEuZnBr6 are Ba +2, Eu +2, Zn +2 and Br -1.

Thermal expansion and heat capacity of polymorph S299, from harmonic phonons in the learned potential
| At 300 K | Value | Error bar | The bar covers |
| --- | --- | --- | --- |
| Volume expansion, first order (10⁻⁶/K) | 46.4 | ±3.9 | supercell, mesh and strain; the two theories |
| Volume expansion, quasi-harmonic over volume (10⁻⁶/K) | 50.2 | ±3.8 | the two theories; the fit's range |
| Grüneisen parameter, αBV/Cv | 1.02 | ±0.08 | supercell, mesh and strain; the two theories |
| Cp (J/(K mol of atoms)) | 24.70 | ±0.06 | supercell, mesh and strain; the expansion's bar |
| Vibrational entropy (J/(K mol of atoms)) | 48.50 | ±0.08 | supercell, mesh and strain |
| Static bulk modulus (GPa) | 26.6 | ±0.1 | supercell, mesh and strain |
| Bulk modulus, quasi-harmonic over volume (GPa) | 24.5 | ±0.3 | the fit's range |
| Cp (J/(g K)) | 0.267 | ±0.001 | supercell, mesh and strain; the expansion's bar |
| Debye temperature of the hot limit, from the mean square frequency (K) | 213 | not calculated | nothing |

Linear expansion of S299 at 300 K, to first order (10⁻⁶/K)
| Run | Along a | Along b | Along c | Least principal value | Middle | Greatest |
| --- | --- | --- | --- | --- | --- | --- |
| Main | 9.4 | 8.9 | 28.1 | 8.9 | 9.4 | 28.1 |
| Repeated with other settings | 13.9 | 6.9 | 26.4 | 6.9 | 13.9 | 26.4 |

Against temperature
| T (K) | Volume expansion, first order (10⁻⁶/K) | Volume expansion, quasi-harmonic over volume (10⁻⁶/K) | Cp, first order (J/(g K)) | Bulk modulus, quasi-harmonic over volume (GPa) |
| --- | --- | --- | --- | --- |
| 100 | 37.7 | 38.6 | 0.223 | 25.8 |
| 200 | 44.8 | 47.2 | 0.257 | 25.2 |
| 300 | 46.4 | 50.2 | 0.267 | 24.5 |
| 400 | 47.0 | 52.3 | 0.271 | 23.9 |
| 600 | 47.4 | 56.0 | 0.276 | 22.5 |
| 900 | 47.6 | 62.1 | 0.281 | 20.4 |

Sources of the error bar on the first-order volume expansion of S299, added in quadrature
| Source | Arithmetic | Change (10⁻⁶/K) |
| --- | --- | --- |
| supercell, mesh and strain | 47.08 − 46.39 | 0.69 |
| the two theories | 50.18 − 46.39 | 3.79 |

Limits and warnings
No bar covers anharmonicity beyond the quasi-harmonic level or the functional's error.
With the force constants interpolated between the supercell's own wave vectors, S299 has imaginary modes down to 0.14i THz, which are left out of any sum that meets them. At q = (0, 1/8, 0) in the conventional cell's reciprocal axes, interpolation gives 0.14i THz, and a supercell that holds that wave vector gives 0.12 THz. So that mode is an artefact of the interpolation.
The potential has no spins, so magnetic order, its heat capacity and its coupling to the lattice are left out.
In S299 44% of the rms force at 600 K isn't harmonic, so its values at that temperature and above are rough.
No separate long-range electric term is added to the phonons, so the splitting of longitudinal from transverse optical modes is missing at Γ and rough near it.
Values above room temperature assume that the phase survives.

Wall time and hardware
The relaxation and the phonons at rest, under strain and at each volume, with their tests, in the learned potential, for S299 (18 atoms in the cell): 8 s on one H100 and 20 CPU cores, both shared with up to five other calculations.
